# Inelastic neutron scattering: SbWS4F, polymorph S27

The nominal charges in SbWS4F are Sb +3, W +6, S -2 and F -1.

Inelastic neutron scattering of polymorph S27: peaks of a powder's coherent one-phonon spectrum at 20 K, from the learned potential's phonons, averaged over Q from 2 to 10 1/Å
A peak is a bin, 0.99 meV wide, that stands over three combined standard errors above the dip between it and any higher one. The search starts after the first bin that lies wholly above 0.1 THz, and at most the ten highest are listed.
| Energy (meV) | THz | S (fm² per meV and atom) | Standard error of S over ten batches of directions |
| --- | --- | --- | --- |
| 2.5 | 0.60 | 0.1697 | ±0.0038 |
| 7.4 | 1.80 | 0.1079 | ±0.0012 |
| 14.4 | 3.47 | 0.0515 | ±0.0009 |
| 18.3 | 4.43 | 0.0380 | ±0.0005 |
| 26.2 | 6.35 | 0.0301 | ±0.0006 |
| 34.2 | 8.26 | 0.0132 | ±0.0002 |
| 36.1 | 8.74 | 0.0122 | ±0.0002 |
| 40.1 | 9.70 | 0.0123 | ±0.0004 |
| 42.1 | 10.18 | 0.0115 | ±0.0003 |
| 44.1 | 10.66 | 0.0255 | ±0.0005 |

Limits and warnings
The bars cover the sampling alone. Incoherent scattering, absorption, scattering by several phonons and the modes' widths are left out, as is which Q and E an instrument can reach.
With the force constants interpolated between the supercell's own wave vectors, S27 has imaginary modes down to 0.14i THz, which are left out of any sum that meets them. At q = (1/11, −2/11, −1/11) in the conventional cell's reciprocal axes, interpolation gives 0.14i THz, and a supercell that holds that wave vector gives 0.29 THz. So that mode is an artefact of the interpolation.
For F in S27 51% of the rms force isn't harmonic at 300 K, so that element's motion is rough from there.
No separate long-range electric term is added to the phonons, so the splitting of longitudinal from transverse optical modes is missing at Γ and rough near it.

Wall time and hardware
The phonons, the pair distributions and the neutron spectra together, in the learned potential, for S27 (42 atoms in the cell): 19 s on one H100 and 20 CPU cores, both shared with up to five other calculations.
